# More states and competing phases in DFT: Sr2HSN

DFT here is VASP in r²SCAN+rVV10.

SrH4N2, as DFT relaxed it:
I41/amd (origin choice 1); a 5.425, b 5.425, c 10.966, α 90.0, β 90.0, γ 90.0
Sr 4a 0.500 0.000 0.750
H 16h 0.148 0.500 0.954
N 8e 0.500 0.000 0.988
Sr has 6 N at 2.61–2.72 Å; H has 1 N at 1.02 Å.

The relaxation of SrH4N2 on the coarser k-mesh, printed by the script:
step   energy/eV  volume/Å³  force/(eV/Å)  pressure/GPa  cycles
   1  -111.61614    164.107        0.0827        -0.363       8
   2  -111.62019    160.846        0.0843         0.237      18
   3  -111.62292     161.34        0.0051        -0.128      12

VASP's OSZICAR for SrH4N2, on the final 5×5×4 k-mesh:
       N       E                     dE             d eps       ncg     rms          rms(c)
DAV:   1    -0.111631038304E+03   -0.11163E+03   -0.92275E-01  3236   0.730E+00    0.155E+01
DAV:   2    -0.111624141712E+03    0.68966E-02   -0.69227E-02  4600   0.195E+00    0.944E+00
DAV:   3    -0.111625130460E+03   -0.98875E-03   -0.34117E-02  3516   0.112E+00    0.240E+00
DAV:   4    -0.111623547129E+03    0.15833E-02   -0.92392E-03  4068   0.726E-01    0.175E+00
DAV:   5    -0.111623660254E+03   -0.11312E-03   -0.69739E-04  3580   0.182E-01    0.660E-01
DAV:   6    -0.111623654355E+03    0.58992E-05   -0.92722E-05  4416   0.659E-02    0.874E-02
DAV:   7    -0.111623652872E+03    0.14826E-05   -0.11485E-05  3184   0.263E-02
   1 F= -.11162365E+03 E0= -.11162365E+03  d E =-.573503E-30

N, as DFT relaxed it:
P42/mnm; a 3.963, b 3.963, c 5.140, α 90.0, β 90.0, γ 90.0
N 4f 0.902 0.902 0.000
N–N contacts of 1.10 Å.

The relaxation of N on the coarser k-mesh, printed by the script:
step  energy/eV  volume/Å³  force/(eV/Å)  pressure/GPa  cycles
   1  -36.09055     89.163        0.7985          0.74       8
   2   -36.0929     87.388        0.8177         0.817       9
   3  -36.09998     82.655        0.3877         0.419       8
   4  -36.10111     82.069        0.0048        -0.115       8
   5  -36.10132     81.142        0.0217        -0.126       8
   6  -36.10168     80.093        0.0029        -0.033       7
   7  -36.10164     80.718        0.0047        -0.097       9

VASP's OSZICAR for N, on the final 8×8×7 k-mesh:
       N       E                     dE             d eps       ncg     rms          rms(c)
DAV:   1    -0.361053631747E+02   -0.36105E+02   -0.62533E-01  2880   0.129E+01    0.654E-01
DAV:   2    -0.361016075622E+02    0.37556E-02   -0.13183E-02  3856   0.107E+00    0.344E-01
DAV:   3    -0.361016013396E+02    0.62225E-05   -0.34395E-03  4232   0.624E-01    0.723E-02
DAV:   4    -0.361016442937E+02   -0.42954E-04   -0.12937E-04  4576   0.113E-01    0.242E-02
DAV:   5    -0.361016557578E+02   -0.11464E-04   -0.96922E-06  3792   0.270E-02    0.373E-03
DAV:   6    -0.361016569799E+02   -0.12221E-05   -0.75123E-07  3240   0.107E-02    0.120E-03
DAV:   7    -0.361016577016E+02   -0.72174E-06   -0.36364E-07  3216   0.700E-03
   1 F= -.36101658E+02 E0= -.36101658E+02  d E =-.258991E-11
